# A swap for S9: RbYbAu3

Its self-consistent runs, the preliminary ones and those for corrections included. Energies and band edges depend on the cutoff and k-points, and different programs and functionals share no zero
| Program | Functional | Cutoff (eV) | Cell | Å³/atom | k-points | Energy (eV) | Pressure (GPa) | Largest force (eV/Å) |
| --- | --- | --- | --- | --- | --- | --- | --- | --- |
| Our DFT code | r2scan+rvv10 | 500 | Rb2Yb2Au6 | 30.275 | 21 | −113127.56224 | −0.110 | 0.0487 |
| Our DFT code | r2scan+rvv10 | 500 | Rb2Yb2Au6 | 30.467 | 68 | −113127.58008 | 0.001 | 0.0003 |
| Our DFT code | r2scan+rvv10 | 500 | Rb2Yb2Au6 | 30.466 | 178 | −113127.58785 | 0.002 | 0.0022 |
| Our DFT code | r2scan+rvv10 | 500 | Rb12Yb12Au36 | 30.466 | 7 | −678763.53832 | −0.059 | 0.0113 |
| Our DFT code | r2scan+rvv10 | 500 | Rb12Yb12Au36 | 30.466 | 7 | −678763.49514 | −0.045 | 0.0224 |
| Our DFT code | r2scan+rvv10 | 500 | Rb12Yb12Au36 | 30.466 | 7 | −678763.50774 | −0.031 | 0.0115 |
| Our DFT code | r2scan+rvv10 | 500 | Rb2Yb2Au6 | 30.466 | 244 | −113127.57919 | 0.023 | 0.0057 |
| Our DFT code | r2scan+rvv10 | 500 | Rb2Yb2Au6 | 30.466 | 91 | −113127.58640 |  |  |
| Our DFT code | r2scan+rvv10 | 500 | Rb2Yb2Au6 | 30.466 | 38 | −113127.57289 | 0.027 | 0.0290 |
| Our DFT code | r2scan+rvv10 | 500 | Rb12Yb12Au36 | 30.466 | 42 | −678763.51563 | −0.059 | 0.0289 |
| Our DFT code | r2scan+rvv10 | 500 | Rb12Yb12Au36 | 30.466 | 42 | −678763.50142 | −0.031 | 0.0432 |
| Our DFT code | r2scan+rvv10 | 500 | Rb12Yb12Au36 | 30.466 | 42 | −678763.50958 | −0.047 | 0.0363 |
| Our DFT code | r2scan+rvv10 | 500 | Rb12Yb12Au36 | 30.466 | 7 | −678765.43790 | 0.042 | 0.0123 |
| Our DFT code | r2scan+rvv10 | 500 | Rb12Au36Yb12 | 30.466 | 7 | −678763.85058 | −0.691 | 0.0141 |
| Our DFT code | r2scan+rvv10 | 500 | Rb12Au36Yb12 | 30.466 | 7 | −678763.85790 | −0.717 | 0.0124 |
| Our DFT code | r2scan+rvv10 | 500 | Rb12Au36Yb12 | 30.466 | 42 | −678763.88421 | −0.723 | 0.0269 |
| Our DFT code | r2scan+rvv10 | 500 | Rb12Au36Yb12 | 30.466 | 42 | −678763.87374 | −0.694 | 0.0331 |
| Our DFT code | r2scan+rvv10 | 500 | Rb12Yb12Au36 | 30.466 | 7 | −678765.43803 | 0.047 | 0.0081 |
